# The study of a defect in HSE06 for F1-3: K4TlSb6AuO18

Its self-consistent runs, the preliminary ones and those for corrections included. Energies and band edges depend on the cutoff and k-points, and different programs and functionals share no zero. A gap that is reported also takes in k-points off these meshes
| Program | Functional | Cutoff (eV) | Cell | Å³/atom | k-points | Energy (eV) | Band edges on its mesh (eV) | Pressure (GPa) | Largest force (eV/Å) |
| --- | --- | --- | --- | --- | --- | --- | --- | --- | --- |
| Our DFT code | r2scan+rvv10 | 500 | K8Tl2Au2Sb12O36 | 15.495 | 7 | −159992.16339 | 6.8607 9.1070 | −0.507 | 0.0977 |
| Our DFT code | r2scan+rvv10 | 500 | K8Tl2Au2Sb12O36 | 15.454 | 7 | −159992.17094 | 6.9037 9.1716 | 0.005 | 0.0070 |
| Our DFT code | r2scan+rvv10 | 500 | K8Tl2Au2Sb12O36 | 15.454 | 26 | −159992.17089 | 6.9053 9.1716 | 0.005 | 0.0070 |
| Our DFT code | r2scan (the frozen core as stored) | 500 | K8Tl2Au2Sb12O36 | 15.454 | 7 | −160043.86623 | 6.9224 9.2215 | 1.090 | 0.0322 |
| Our DFT code | r2scan (the frozen core as stored) | 500 | K8Tl2Au2Sb12O36 | 15.454 | 26 | −160043.86618 | 6.9241 9.2215 | 1.090 | 0.0323 |
| Our DFT code | r2scan (the frozen core as stored) | 500 | K8Tl2Au2Sb12O36 | 15.454 | 26 | −160043.86618 | 6.9241 9.2215 |  |  |
| Our DFT code | hse06 (the frozen core as stored) | 500 | K8Tl2Au2Sb12O36 | 15.454 | 4 | −159788.22830 | 6.5061 9.4932 |  |  |
| Our DFT code | r2scan (the frozen core as stored) | 500 | K8Tl2Au2Sb12O36 | 15.454 | 14 | −160043.86623 | 6.9241 9.2215 | 1.090 | 0.0323 |
| VASP | r2scan | 420 | K8Tl2Au2Sb12O36 | 15.454 | 14 | −875.98158 |  | −0.351 | 0.1579 |
| VASP | r2scan+rvv10 | 420 | K8Tl2Au2Sb12O36 | 15.454 | 14 | −864.21825 |  | −1.251 | 0.1325 |
| Our DFT code | r2scan | 500 | K8Tl2Au2Sb12O36 | 15.454 | 7 | −160043.93697 | 6.9233 9.2229 | 1.087 | 0.0317 |
| Our DFT code | r2scan | 500 | K8Tl2Au2Sb12O36 | 15.454 | 26 | −160043.93693 | 6.9249 9.2229 | 1.087 | 0.0317 |
| Our DFT code | r2scan | 500 | K8Tl2Au2Sb12O36 | 15.454 | 7 | −160043.93697 | 6.9233 9.2229 |  |  |
| Our DFT code | r2scan | 500 | K8Tl2Au2Sb12O36 | 15.454 | 10 | −160043.93693 | 6.8680 9.2229 |  |  |

Its other runs
| Program | Run | Functional | Cutoff or basis | Atoms | k-mesh | Charge | Energy (eV) | Levels round the gap (eV) |
| --- | --- | --- | --- | --- | --- | --- | --- | --- |
| VASP | supercell | pbesol | 300 eV | 60 | one point |  | −352.37800 | 2.300 2.512 4.776 4.947 |
| VASP | supercell | pbesol | 300 eV | 59 | one point | -1 | −344.94318 | 2.365 2.474 4.689 4.874 |
| VASP | supercell | pbesol | 300 eV | 59 | one point | -1 | −344.94322 | 2.367 2.478 4.688 4.873 |
| VASP | supercell | pbesol | 300 eV | 59 | one point | -1 | −345.22179 | 2.195 2.456 4.707 4.872 |
| VASP | supercell | pbesol | 300 eV | 59 | one point | -1 | −345.16875 | 2.205 2.477 4.702 4.873 |
| VASP | supercell | pbesol | 300 eV | 59 | one point | -1 | −345.25702 | 2.219 2.479 4.705 4.877 |
| VASP | supercell | pbesol | 300 eV | 59 | one point | -1 | −345.28543 | 2.179 2.422 4.696 4.892 |
| VASP | supercell | pbesol | 300 eV | 59 | one point | -1 | −345.24804 | 2.179 2.424 4.699 4.882 |
| VASP | supercell | pbesol | 300 eV | 59 | one point | +1 | −350.32821 | 1.846 2.257 2.653 4.732 |
| VASP | supercell | pbesol | 300 eV | 59 | one point | +1 | −350.32973 | 1.840 2.260 2.655 4.736 |
| VASP | supercell | pbesol | 300 eV | 59 | one point | +1 | −347.15966 | 2.317 2.554 3.938 4.305 |
| VASP | supercell | pbesol | 300 eV | 59 | one point |  | −347.78346 | 2.149 2.431 4.705 4.863; 1.898 2.235 2.570 4.729 |
| VASP | supercell | pbesol | 300 eV | 59 | one point |  | −347.78419 | 2.168 2.466 4.710 4.866; 1.890 2.258 2.607 4.733 |
| VASP | supercell | pbesol | 300 eV | 59 | one point |  | −347.78412 | 2.155 2.439 4.707 4.864; 1.898 2.241 2.578 4.730 |
| VASP | supercell | r2scan+rvv10 | 420 eV | 60 | one point |  | −864.20146 | 1.998 2.194 4.992 5.197 |
| VASP | supercell | r2scan+rvv10 | 420 eV | 59 | one point | -1 | −852.20055 | 1.858 2.089 4.905 5.129 |
| VASP | supercell | r2scan+rvv10 | 420 eV | 59 | one point | +1 | −856.70663 | 1.546 2.009 2.458 4.962 |
| VASP | supercell distorted for a carrier | pbesol | 300 eV | 59 | one point | -1 | −344.13651 | 2.567 3.306 4.573 4.963 |
| VASP | supercell distorted for a carrier | pbesol | 300 eV | 59 | one point | -1 | −344.24797 | 2.317 2.574 4.683 4.848 |
| VASP | supercell distorted for a carrier | pbesol | 300 eV | 59 | one point | -1 | −345.01150 | 2.486 2.934 4.745 4.909 |
| VASP | supercell distorted for a carrier | pbesol | 300 eV | 59 | one point | -1 | −344.07652 | 2.253 2.358 4.715 4.889 |
| VASP | supercell distorted for a carrier | pbesol | 300 eV | 59 | one point | -1 | −343.42937 | 2.461 2.680 4.670 4.835 |
| VASP | supercell distorted for a carrier | r2scan+rvv10 | 420 eV | 59 | one point | -1 | −851.88187 | 2.206 2.684 4.957 5.142 |
| VASP | supercell | pbesol | 300 eV | 59 | one point | -1 | −345.28344 | 2.187 2.432 4.696 4.893 |
| VASP | supercell | pbesol | 300 eV | 60 | one point |  | −352.37636 | 2.300 2.511 4.777 4.947 |
| VASP | supercell | hse06 | 420 eV | 59 | one point | -1 | −416.12732 | 1.378 1.659 5.242 5.460 |
| VASP | supercell | hse06 | 420 eV | 60 | one point |  | −422.99069 | 1.521 1.771 5.330 5.529 |
| VASP | supercell | hse06 | 420 eV | 59 | one point |  | −418.17938 | 1.340 1.662 5.239 5.446; 1.109 1.613 2.463 5.282 |
